# The filling of voids for S1: Y2Ta2Po

Its self-consistent runs, the preliminary ones and those for corrections included. Energies and band edges depend on the cutoff and k-points, and different programs and functionals share no zero. More runs aren't shown, and the results use them
| Program | Functional | Cutoff (eV) | Cell | Å³/atom | k-points | Energy (eV) | Pressure (GPa) | Largest force (eV/Å) |
| --- | --- | --- | --- | --- | --- | --- | --- | --- |
| VASP | r2scan+rvv10 (spin) | 500 | Y4Ta4Po2 | 26.378 | 9 | −403.97321 |  | 0.0285 |
| VASP | r2scan+rvv10 | 600 | Y4Ta4Po2 | 26.428 | 12 | −403.99567 | −0.013 | 0.0272 |
| VASP | r2scan+rvv10 (spin) | 500 | Y1H2 | 11.700 | 10 | −29.32114 |  | 0.0000 |
| VASP | r2scan+rvv10 (spin) | 600 | Y1H2 | 11.639 | 16 | −29.36987 | −0.006 | 0.0000 |
| VASP | r2scan+rvv10 (spin) | 600 | Y1H2 | 11.639 | 16 | −29.36987 | −0.013 | 0.0000 |
| VASP | r2scan+rvv10 (spin) | 500 | Y1H2 | 11.639 | 35 | −29.35849 |  | 0.0000 |
| VASP | r2scan+rvv10 | 500 | Y1H2 | 11.639 | 35 | −29.35844 |  | 0.0000 |
| VASP | r2scan+rvv10 | 600 | Y1H2 | 11.639 | 120 | −29.36942 | −0.053 | 0.0000 |
| VASP | r2scan+rvv10 (spin) | 500 | Ta30 | 18.439 | 5 | −1521.45746 |  | 0.0846 |
| VASP | r2scan+rvv10 | 600 | Ta30 | 18.267 | 7 | −1521.84155 | −0.011 | 0.0128 |
| VASP | r2scan+rvv10 (spin) | 500 | Ta30 | 18.267 | 12 | −1521.55462 |  | 0.0530 |
| VASP | r2scan+rvv10 | 500 | Ta30 | 18.267 | 12 | −1521.55464 |  | 0.0527 |
| VASP | r2scan+rvv10 | 600 | Ta30 | 18.267 | 18 | −1521.74567 | −0.029 | 0.0365 |
